# A search for the first reaction for F1-1: K16CaPb11Br32O4

Its self-consistent runs, the preliminary ones and those for corrections included. Energies and band edges depend on the cutoff and k-points, and different programs and functionals share no zero
| Program | Functional | Cutoff (eV) | Cell | Å³/atom | k-points | Energy (eV) | Pressure (GPa) | Largest force (eV/Å) |
| --- | --- | --- | --- | --- | --- | --- | --- | --- |
| VASP | r2scan+rvv10 (spin) | 500 | K1Br1 | 36.099 | 8 | −25.18646 |  | 0.0000 |
| VASP | r2scan+rvv10 | 600 | K1Br1 | 34.927 | 8 | −25.19224 | 0.014 | 0.0000 |
| VASP | r2scan+rvv10 | 600 | K1Br1 | 34.927 | 20 | −25.19265 | 0.019 | 0.0000 |
| VASP | r2scan+rvv10 (spin) | 500 | K4Pb8Br20 | 32.580 | 5 | −780.31902 |  | 0.0460 |
| VASP | r2scan+rvv10 | 600 | K4Pb8Br20 | 31.246 | 3 | −780.49925 | −0.001 | 0.0150 |
| VASP | r2scan+rvv10 | 600 | K4Pb8Br20 | 31.246 | 10 | −780.49848 | 0.005 | 0.0187 |
| VASP | r2scan+rvv10 (spin) | 500 | Pb12Br8O8 | 26.248 | 6 | −852.57243 |  | 0.0310 |
| VASP | r2scan+rvv10 | 600 | Pb12Br8O8 | 25.278 | 3 | −852.62087 | 0.001 | 0.0035 |
| VASP | r2scan+rvv10 | 600 | Pb12Br8O8 | 25.279 | 12 | −852.67798 | −0.047 | 0.0152 |
| VASP | r2scan+rvv10 (spin) | 500 | Br2Ca1O2Pb2 | 25.223 | 13 | −173.07830 |  | 0.0782 |
| VASP | r2scan+rvv10 | 600 | Br2Ca1O2Pb2 | 23.853 | 9 | −173.12660 | 0.025 | 0.0097 |
| VASP | r2scan+rvv10 | 600 | Br2Ca1O2Pb2 | 23.853 | 40 | −173.12955 | 0.001 | 0.0109 |
| VASP | r2scan+rvv10 | 600 | O1H2 | 650.000 | 1 | −15.06425 | −0.002 | 0.0013 |
| VASP | r2scan+rvv10 | 600 | O1H2 | 650.000 | 1 | −15.06426 | −0.002 | 0.0012 |
| VASP | r2scan+rvv10 (spin) | 500 | H24O12 | 7.553 | 6 | −189.25167 |  | 0.1471 |
| VASP | r2scan+rvv10 | 600 | H24O12 | 7.623 | 6 | −189.36404 | 0.038 | 0.0118 |
| VASP | r2scan+rvv10 | 600 | H24O12 | 7.623 | 16 | −189.36405 | −0.232 | 0.0119 |
| VASP | r2scan+rvv10 (spin) | 500 | H24O12 | 7.799 | 6 | −189.14530 |  | 0.1302 |
| VASP | r2scan+rvv10 | 600 | H24O12 | 7.701 | 6 | −189.29032 | 0.011 | 0.0062 |
| VASP | r2scan+rvv10 | 600 | H24O12 | 7.701 | 18 | −189.29003 | −0.193 | 0.0065 |
| VASP | r2scan+rvv10 (spin) | 500 | H8O4 | 6.227 | 12 | −63.04217 |  | 0.1829 |
| VASP | r2scan+rvv10 | 600 | H8O4 | 6.064 | 12 | −63.09340 | 0.126 | 0.0226 |
| VASP | r2scan+rvv10 | 600 | H8O4 | 6.064 | 40 | −63.09294 | −0.169 | 0.0225 |
| VASP | r2scan+rvv10 (spin) | 500 | Br2Ca2H2O2 | 17.301 | 10 | −85.52359 |  | 0.1654 |
| VASP | r2scan+rvv10 | 600 | Br2Ca2H2O2 | 16.998 | 8 | −85.54711 | 0.038 | 0.0140 |
| VASP | r2scan+rvv10 | 600 | Br2Ca2H2O2 | 16.998 | 20 | −85.55383 | −0.059 | 0.0146 |
| VASP | r2scan+rvv10 (spin) | 500 | H4Pb4Br4O4 | 19.670 | 8 | −330.22504 |  | 0.1262 |
| VASP | r2scan+rvv10 | 600 | H4Pb4Br4O4 | 18.689 | 6 | −330.32607 | 0.093 | 0.0111 |
| VASP | r2scan+rvv10 | 600 | H4Pb4Br4O4 | 18.689 | 22 | −330.33264 | 0.081 | 0.0133 |
| VASP | r2scan+rvv10 (spin) | 500 | Ca1H2O2 | 11.031 | 17 | −40.26302 |  | 0.1283 |
| VASP | r2scan+rvv10 | 600 | Ca1H2O2 | 10.459 | 14 | −40.29816 | −0.026 | 0.0083 |
| VASP | r2scan+rvv10 | 600 | Ca1H2O2 | 10.459 | 60 | −40.29771 | −0.125 | 0.0090 |
